# A search for the first reaction for S18: KRbNb3TlO9

Its self-consistent runs, the preliminary ones and those for corrections included. Energies and band edges depend on the cutoff and k-points, and different programs and functionals share no zero
| Program | Functional | Cutoff (eV) | Cell | Å³/atom | k-points | Energy (eV) | Pressure (GPa) | Largest force (eV/Å) |
| --- | --- | --- | --- | --- | --- | --- | --- | --- |
| VASP | r2scan+rvv10 (spin) | 500 | K1Nb1O3 | 13.095 | 16 | −65.56003 |  | 0.2388 |
| VASP | r2scan+rvv10 | 600 | K1Nb1O3 | 12.877 | 12 | −65.57891 | 0.092 | 0.0191 |
| VASP | r2scan+rvv10 | 600 | K1Nb1O3 | 12.877 | 58 | −65.58123 | 0.087 | 0.0522 |
| VASP | r2scan+rvv10 (spin) | 500 | Rb4Nb4O12 | 17.408 | 10 | −291.61429 |  | 0.1129 |
| VASP | r2scan+rvv10 | 600 | Rb4Nb4O12 | 17.088 | 7 | −291.67916 | 0.040 | 0.0196 |
| VASP | r2scan+rvv10 | 600 | Rb4Nb4O12 | 17.088 | 37 | −291.67972 | 0.059 | 0.0200 |
| VASP | r2scan+rvv10 (spin) | 500 | Nb8Tl8O24 | 15.307 | 6 | −861.12168 |  | 0.1408 |
| VASP | r2scan+rvv10 | 600 | Nb8Tl8O24 | 15.072 | 4 | −861.30173 | 0.031 | 0.0237 |
| VASP | r2scan+rvv10 | 600 | Nb8Tl8O24 | 15.072 | 14 | −861.29224 | 0.071 | 0.0232 |
| VASP | r2scan+rvv10 | 600 | O1H2 | 650.000 | 1 | −15.06425 | −0.002 | 0.0013 |
| VASP | r2scan+rvv10 | 600 | O1H2 | 650.000 | 1 | −15.06427 | −0.002 | 0.0012 |
| VASP | r2scan+rvv10 (spin) | 500 | H24O12 | 7.553 | 6 | −189.25167 |  | 0.1471 |
| VASP | r2scan+rvv10 | 600 | H24O12 | 7.623 | 6 | −189.36414 | 0.038 | 0.0126 |
| VASP | r2scan+rvv10 | 600 | H24O12 | 7.623 | 16 | −189.36346 | −0.243 | 0.0133 |
| VASP | r2scan+rvv10 (spin) | 500 | H24O12 | 7.799 | 6 | −189.14530 |  | 0.1302 |
| VASP | r2scan+rvv10 | 600 | H24O12 | 7.701 | 6 | −189.29031 | 0.011 | 0.0062 |
| VASP | r2scan+rvv10 | 600 | H24O12 | 7.701 | 18 | −189.29003 | −0.193 | 0.0065 |
| VASP | r2scan+rvv10 (spin) | 500 | H8O4 | 6.227 | 12 | −63.04217 |  | 0.1829 |
| VASP | r2scan+rvv10 | 600 | H8O4 | 6.064 | 12 | −63.09340 | 0.126 | 0.0226 |
| VASP | r2scan+rvv10 | 600 | H8O4 | 6.064 | 40 | −63.09294 | −0.169 | 0.0225 |
| VASP | r2scan+rvv10 (spin) | 500 | Rb4H28O16 | 10.040 | 6 | −308.69842 |  | 0.1888 |
| VASP | r2scan+rvv10 | 600 | Rb4H28O16 | 9.815 | 5 | −308.89787 | 0.000 | 0.0401 |
| VASP | r2scan+rvv10 | 600 | Rb4H28O16 | 9.815 | 18 | −308.89922 | −0.139 | 0.0398 |
| VASP | r2scan+rvv10 (spin) | 500 | Nb8Tl4O22 | 12.791 | 6 | −633.61015 |  | 0.2128 |
| VASP | r2scan+rvv10 | 600 | Nb8Tl4O22 | 12.694 | 4 | −633.71934 | 0.067 | 0.0278 |
| VASP | r2scan+rvv10 | 600 | Nb8Tl4O22 | 12.694 | 18 | −633.72486 | 0.102 | 0.0281 |
| VASP | r2scan+rvv10 (spin) | 500 | Rb1O3H5 | 9.579 | 12 | −61.48218 |  | 0.1414 |
| VASP | r2scan+rvv10 | 600 | Rb1O3H5 | 9.508 | 9 | −61.50542 | 0.019 | 0.0099 |
| VASP | r2scan+rvv10 | 600 | Rb1O3H5 | 9.508 | 36 | −61.50583 | −0.144 | 0.0114 |
| VASP | r2scan+rvv10 (spin) | 500 | Rb2Nb6O16 | 15.705 | 9 | −348.68998 |  | 0.0975 |
| VASP | r2scan+rvv10 | 600 | Rb2Nb6O16 | 15.491 | 6 | −348.76763 | −0.067 | 0.0120 |
| VASP | r2scan+rvv10 | 600 | Rb2Nb6O16 | 15.491 | 18 | −348.76937 | −0.064 | 0.0111 |
| VASP | r2scan+rvv10 (spin) | 500 | Rb4Nb20O52 | 13.887 | 4 | −1103.24393 |  | 0.2230 |
| VASP | r2scan+rvv10 | 600 | Rb4Nb20O52 | 13.612 | 3 | −1103.62667 | −0.003 | 0.0208 |
| VASP | r2scan+rvv10 | 600 | Rb4Nb20O52 | 13.612 | 12 | −1103.63740 | −0.048 | 0.0165 |
| VASP | r2scan+rvv10 (spin) | 500 | Nb8Tl8O24 | 15.319 | 7 | −861.14301 |  | 0.1435 |
| VASP | r2scan+rvv10 | 600 | Nb8Tl8O24 | 15.079 | 7 | −861.31545 | 0.113 | 0.0286 |
| VASP | r2scan+rvv10 | 600 | Nb8Tl8O24 | 15.079 | 20 | −861.30927 | 0.131 | 0.0269 |
| VASP | r2scan+rvv10 (spin) | 500 | Tl6Nb14O38 | 15.171 | 4 | −1050.77242 |  | 0.2449 |
| VASP | r2scan+rvv10 | 600 | Tl6Nb14O38 | 14.938 | 4 | −1051.08614 | −0.018 | 0.0115 |
| VASP | r2scan+rvv10 | 600 | Tl6Nb14O38 | 14.938 | 16 | −1051.08623 | −0.001 | 0.0093 |
| VASP | r2scan+rvv10 (spin) | 500 | Nb5Tl3O14 | 17.630 | 6 | −421.90661 |  | 0.2043 |
| VASP | r2scan+rvv10 | 600 | Nb5Tl3O14 | 14.932 | 4 | −423.75421 | 0.062 | 0.0405 |
| VASP | r2scan+rvv10 | 600 | Nb5Tl3O14 | 14.909 | 6 | −423.87420 | −0.012 | 0.0266 |
| VASP | r2scan+rvv10 | 600 | Nb5Tl3O14 | 14.909 | 16 | −423.90415 | −0.020 | 0.0324 |
| VASP | r2scan+rvv10 (spin) | 500 | Tl4Nb20O52 | 13.868 | 4 | −1240.93349 |  | 0.2152 |
| VASP | r2scan+rvv10 | 600 | Tl4Nb20O52 | 13.561 | 3 | −1241.34892 | 0.039 | 0.0060 |
| VASP | r2scan+rvv10 | 600 | Tl4Nb20O52 | 13.561 | 12 | −1241.36570 | 0.001 | 0.0094 |
| VASP | r2scan+rvv10 (spin) | 500 | K4Nb20O52 | 13.663 | 4 | −1072.39743 |  | 0.2212 |
| VASP | r2scan+rvv10 | 600 | K4Nb20O52 | 13.397 | 3 | −1072.79423 | 0.070 | 0.0166 |
| VASP | r2scan+rvv10 | 600 | K4Nb20O52 | 13.397 | 12 | −1072.79999 | 0.086 | 0.0143 |
| VASP | r2scan+rvv10 (spin) | 500 | K6Nb14O38 | 14.952 | 4 | −797.60530 |  | 0.2048 |
| VASP | r2scan+rvv10 | 600 | K6Nb14O38 | 14.711 | 4 | −797.90594 | −0.060 | 0.0348 |
| VASP | r2scan+rvv10 | 600 | K6Nb14O38 | 14.711 | 16 | −797.90533 | −0.028 | 0.0327 |
